# Phonons of HfF4 in DFT: TbPrHf2F14

Calculated with VASP (r²SCAN+rVV10) and phonopy.

## The displacements

| Run | Atom | Displacement (Å) | Energy above the undisplaced cell (meV) | Restoring force over displacement (eV/Å²) | Electronic steps |
| --- | --- | --- | --- | --- | --- |
| 1 | F 1 | 0.0143 0.0000 0.0140 | 2.02 | 8.948 | 8 |
| 2 | F 1 | 0.0000 0.0143 0.0140 | 2.83 | 13.124 | 8 |
| 3 | F 3 | 0.0143 0.0000 0.0140 | 1.35 | 5.077 | 11 |
| 4 | F 3 | 0.0000 0.0143 0.0140 | 2.44 | 10.962 | 11 |
| 5 | F 3 | −0.0143 0.0000 0.0140 | 1.58 | 6.963 | 11 |
| 6 | F 5 | 0.0143 0.0000 0.0140 | 1.33 | 5.746 | 11 |
| 7 | F 5 | 0.0000 0.0143 0.0140 | 2.25 | 10.749 | 11 |
| 8 | F 5 | −0.0143 0.0000 0.0140 | 1.40 | 6.493 | 11 |
| 9 | F 13 | 0.0143 0.0000 0.0140 | 2.06 | 8.899 | 11 |
| 10 | F 13 | 0.0000 0.0143 0.0140 | 2.32 | 10.150 | 11 |
| 11 | F 17 | 0.0143 0.0000 0.0140 | 2.82 | 13.007 | 11 |
| 12 | F 17 | 0.0000 0.0143 0.0140 | 1.95 | 8.501 | 11 |
| 13 | F 37 | 0.0143 0.0000 0.0140 | 2.46 | 10.927 | 11 |
| 14 | F 37 | 0.0000 0.0143 0.0140 | 2.75 | 12.577 | 11 |
| 15 | Hf 65 | 0.0143 0.0000 0.0140 | 6.00 | 28.643 | 11 |
| 16 | Hf 65 | 0.0000 0.0143 0.0140 | 6.09 | 29.421 | 11 |
| 17 | Hf 65 | −0.0143 0.0000 0.0140 | 5.61 | 27.267 | 8 |
| 18 | F 1 | −0.0143 0.0000 −0.0140 | 1.99 | 8.838 | 11 |
| 19 | F 1 | 0.0000 −0.0143 −0.0140 | 2.70 | 12.259 | 11 |
| 20 | F 3 | −0.0143 0.0000 −0.0140 | 1.15 | 5.186 | 11 |
| 21 | F 3 | 0.0000 −0.0143 −0.0140 | 2.49 | 11.432 | 11 |
| 22 | F 3 | 0.0143 0.0000 −0.0140 | 1.68 | 7.042 | 11 |
| 23 | F 5 | −0.0143 0.0000 −0.0140 | 1.39 | 5.564 | 11 |
| 24 | F 5 | 0.0000 −0.0143 −0.0140 | 2.41 | 10.315 | 8 |
| 25 | F 5 | 0.0143 0.0000 −0.0140 | 1.67 | 6.543 | 8 |
| 26 | F 13 | −0.0143 0.0000 −0.0140 | 1.88 | 8.555 | 11 |
| 27 | F 13 | 0.0000 −0.0143 −0.0140 | 2.14 | 9.901 | 11 |
| 28 | F 17 | −0.0143 0.0000 −0.0140 | 3.01 | 13.914 | 11 |
| 29 | F 17 | 0.0000 −0.0143 −0.0140 | 1.88 | 8.404 | 11 |
| 30 | F 37 | −0.0143 0.0000 −0.0140 | 2.39 | 11.076 | 11 |
| 31 | F 37 | 0.0000 −0.0143 −0.0140 | 2.71 | 12.520 | 11 |
| 32 | Hf 65 | −0.0143 0.0000 −0.0140 | 5.90 | 28.657 | 8 |
| 33 | Hf 65 | 0.0000 −0.0143 −0.0140 | 6.13 | 29.424 | 11 |
| 34 | Hf 65 | 0.0143 0.0000 −0.0140 | 5.71 | 27.148 | 11 |

## The run that the report quotes

```
DAV:   5    -0.127106105675E+04    0.80993E-03   -0.17249E-02  1144   0.467E-01    0.154E+00
DAV:   6    -0.127106087098E+04    0.18576E-03   -0.10770E-03  1208   0.130E-01    0.383E-01
DAV:   7    -0.127106079648E+04    0.74506E-04   -0.52963E-05  1192   0.353E-02    0.286E-01
DAV:   8    -0.127106080359E+04   -0.71179E-05   -0.10843E-05   760   0.204E-02    0.101E-01
DAV:   9    -0.127106079270E+04    0.10892E-04   -0.40493E-06   656   0.596E-03    0.578E-02
DAV:  10    -0.127106079777E+04   -0.50724E-05   -0.90430E-07   584   0.606E-03    0.793E-03
DAV:  11    -0.127106079846E+04   -0.68193E-06   -0.28545E-07   560   0.215E-03
   1 F= -.12710608E+04 E0= -.12710608E+04  d E =-.214285E-37
```

```
  FREE ENERGIE OF THE ION-ELECTRON SYSTEM (eV)
  ---------------------------------------------------
  free  energy   TOTEN  =     -1271.06079846 eV

  energy  without entropy=    -1271.06079846  energy(sigma->0) =    -1271.06079846
 POSITION                                       TOTAL-FORCE (eV/Angst)
 -----------------------------------------------------------------------------------
     -5.54308      5.24050     11.45670        -0.000391     -0.001050     -0.017651
      2.27574      5.24050     11.45670        -0.000217      0.006278      0.010718
     -2.25652      3.44172     13.81391        -0.005543     -0.003125     -0.004336
     -2.25652      3.44172      6.17611        -0.012243     -0.010040     -0.004569
     -6.23450      0.48169      9.24494        -0.005421      0.013925      0.013017
      1.58431      0.48169      9.24494        -0.000828     -0.017502      0.009349
      2.25652      4.37710     16.73730         0.002048     -0.012525      0.001389
      2.25652      4.37710      9.09950         0.010294      0.016441      0.014931
      0.48169      6.23450     17.48737        -0.001044     -0.000192     -0.008707
      0.48169      6.23450      9.84957         0.004628      0.008955     -0.001370
     -4.37710      2.25652     12.91840         0.012109     -0.011602     -0.028455
      3.44172      2.25652     12.91840         0.006464      0.003898      0.003686
     -0.00000      3.90941      5.34377         0.012357     -0.034017     -0.011479
     -0.00000      3.90941     12.98158         0.000039      0.002488     -0.003448
     -0.48169      1.58431     13.06384        -0.007063     -0.002777      0.007445
     -0.48169      1.58431      5.42604         0.002364     -0.033294     -0.021300
     -0.29146      5.19795      7.63780        -0.008304      0.006102      0.006217
     -0.29146      5.19795     15.27561         0.006115     -0.002024     -0.001450
      1.58431      0.48169      6.03066        -0.003990     -0.123174     -0.004624
      1.58431      0.48169     13.66847        -0.005644      0.013791     -0.003599
      3.90941      0.00000      6.11293        -0.015560     -0.000529      0.002295
     -3.90941      0.00000      6.11293         0.012055      0.012597      0.005491
     -1.58431      7.33712     13.66847         0.008368      0.006669     -0.007327
      6.23450      7.33712     13.66847        -0.002917      0.010251     -0.007594
     -0.48169      1.58431      9.84957        -0.017815     -0.009013      0.000522
     -0.48169      1.58431      2.21176         0.015561     -0.000184      0.000764
     -3.90941      0.00000      9.16268        -0.000890      0.002906     -0.002355
      3.90941      0.00000      9.16268         0.002625     -0.001067     -0.005142
      0.29146      2.62086     15.27561         0.000060      0.001935      0.010296
      0.29146      2.62086      7.63780         0.043300     -0.020997     -0.054716
     -3.44172      5.56229     12.91840         0.016685     -0.003554     -0.000269
      4.37710      5.56229     12.91840        -0.017298     -0.000037      0.000906
      0.48169      6.23450     20.70165        -0.005922      0.010934      0.002885
      0.48169      6.23450     13.06384         0.012202      0.014710      0.006389
     -5.56229      4.37710     13.81391        -0.027092     -0.065852     -0.039688
      2.25652      4.37710     13.81391         0.007207      0.007760     -0.002496
     -2.37169      1.42377      7.63780        -0.004865     -0.002811     -0.004465
      5.44712      1.42377      7.63780        -0.000914     -0.002231     -0.003252
      2.62086      7.52735     19.09451         0.003535      0.003731     -0.007817
      2.62086      7.52735     11.45670        -0.003477      0.017762      0.015923
      5.24050      5.54308     15.27561        -0.006660      0.002153      0.001071
     -2.57832      5.54308     15.27561         0.003924      0.001575      0.000139
     -2.62086      0.29146     11.45670        -0.006270     -0.002574      0.003048
     -2.62086      0.29146      3.81890         0.001962     -0.001632      0.003127
      1.42377      2.37169      3.81890        -0.000749     -0.020521     -0.097583
      1.42377      2.37169     11.45670        -0.001219      0.003278      0.020093
     -1.58431      7.33712      9.24494         0.003254      0.004970      0.007829
     -1.58431      7.33712     16.88274         0.001890     -0.002036      0.006028
      2.37169      6.39505     15.27561         0.000258      0.004629     -0.017036
     -5.44712      6.39505     15.27561         0.004803      0.010859      0.016592
     -4.37710      2.25652      9.99501        -0.016777      0.008620      0.005865
      3.44172      2.25652      9.99501         0.018060      0.000466      0.004253
     -5.24050      2.27574      7.63780        -0.002087      0.000519      0.009885
      2.57832      2.27574      7.63780        -0.024468     -0.017430     -0.045899
     -0.00000      3.90941     17.56964         0.011918     -0.012497      0.009038
     -0.00000      3.90941      9.93183        -0.009310      0.009105      0.011796
     -3.44172      5.56229      9.99501        -0.003036     -0.005625     -0.002358
      4.37710      5.56229      9.99501        -0.000539     -0.003166     -0.000237
     -1.42377      5.44712     11.45670         0.002733     -0.001275      0.005831
     -1.42377      5.44712     19.09451        -0.001736     -0.001821     -0.008984
     -2.25652      3.44172      9.09950        -0.011081     -0.002826      0.004676
      5.56229      3.44172      9.09950        -0.001341      0.000908      0.003369
     -2.27574      2.57832     11.45670        -0.003651     -0.000446      0.004080
      5.54308      2.57832     11.45670         0.006019     -0.001796      0.004016
      1.42752      2.48111      5.86530        -0.022703      0.428004      0.404836
      1.42752      2.49541     13.51708        -0.003943     -0.012327     -0.018738
     -1.42752      5.32340      9.39633         0.018495     -0.016595     -0.017374
     -1.42752      5.32340     17.03413        -0.006081      0.006674      0.004029
     -6.39129      2.49541      9.39633        -0.004056      0.012099     -0.088301
      1.42752      2.49541      9.39633        -0.008406      0.018573     -0.108957
     -5.32340      6.39129     13.21523        -0.022449     -0.078101      0.024672
      2.49541      6.39129     13.21523         0.034363     -0.071874     -0.003803
     -1.42752      5.32340     13.51708        -0.021465     -0.012123     -0.001596
      6.39129      5.32340     13.51708         0.055122     -0.029307      0.008255
     -2.49541      1.42752     13.21523         0.036716     -0.003713      0.010032
     -2.49541      1.42752      5.57743        -0.049861      0.000841      0.012166
     -2.49541      1.42752      9.69818         0.030929     -0.000360     -0.010947
      5.32340      1.42752      9.69818        -0.032513     -0.001626     -0.010226
      2.49541      6.39129     17.33598         0.000746      0.019058      0.022249
      2.49541      6.39129      9.69818        -0.001366     -0.036197     -0.041051
 -----------------------------------------------------------------------------------
    total drift:                                0.000042     -0.000163     -0.000435
```

## Frequencies at the wave vectors that the supercell holds, in THz

(0.500, 0.500, 0.500): 2.81 2.81 3.27 3.27 3.49 3.49 3.54 3.54 3.59 3.59 3.73 3.73 3.75 3.75 4.11 4.11 4.21 4.21 4.25 4.25 4.58 4.58 4.78 4.78 4.96 4.96 5.03 5.03 5.16 5.16 5.29 5.29 5.45 5.45 5.48 5.48 5.90 5.90 6.03 6.03 6.22 6.22 6.59 6.59 7.08 7.08 7.14 7.14 7.52 7.52 7.79 7.79 7.95 7.95 8.19 8.19 8.65 8.65 8.80 8.80 9.08 9.08 9.08 9.08 9.59 9.59 9.62 9.62 9.76 9.76 9.77 9.77 10.06 10.06 10.72 10.72 11.31 11.31 11.54 11.54 12.02 12.02 12.17 12.17 12.56 12.56 12.56 12.56 13.00 13.00 13.13 13.13 13.34 13.34 13.39 13.39 13.58 13.58 14.25 14.25 14.31 14.31 14.65 14.65 15.10 15.10 15.10 15.10 15.41 15.41 15.46 15.46 18.48 18.48 19.18 19.18 19.28 19.28 20.07 20.07
